# Tests for magnetic moments: Ga2Ir3Pb3O12

The nominal charges in Ga2Ir3Pb3O12 are Ga +3, Ir +4, Pb +2 and O -2.

Our DFT code, spin-polarised r²SCAN+U with U in eV of Ir 4.36, polymorph F2 (state F2-1), seeded moments: free atoms (some lines and columns)
Crystal: 40 atoms, lattice volume = 495.956 Å³
Starting moments: Σ|m| = 30 μB on 6 of 40 sites
SCF iter   1: F=-171940.157601 eV  dr2=4.88e1  M=19.576 μB ∫|m|=20.307 μB
SCF iter   2: F=-171969.240654 eV  dr2=1.61e1  M=14.788 μB ∫|m|=16.327 μB
SCF iter  10: F=-171991.242213 eV  dr2=1.62e-1  M=5.833 μB ∫|m|=7.182 μB
SCF iter  18: F=-171992.335584 eV  dr2=7.77e-7  M=0.466 μB ∫|m|=2.256 μB
SCF converged after 18 iterations
Magnetization: 0.4659 μB (191.2329 up, 190.7671 down)
Absolute magnetization: 2.2667 μB (∫|ρ↑−ρ↓|, with the PAW one-centre terms)
E sigma→0 (E₀):  -171992.332842 eV

Our DFT code, spin-polarised r²SCAN+U with U in eV of Ir 4.36, polymorph F2 (state F2-1), seeded moments: nominal charges (some lines and columns)
Crystal: 40 atoms, lattice volume = 495.956 Å³
Starting moments: Σ|m| = 28.5 μB on 6 of 40 sites
SCF iter   1: dr2=5.16e1  M=22.723 μB ∫|m|=23.150 μB
SCF iter   2: dr2=1.47e1  M=21.019 μB ∫|m|=21.592 μB
SCF iter   9: dr2=5.71e-1  M=14.422 μB ∫|m|=16.544 μB
SCF iter  17: F=-171992.290018 eV  dr2=2.07e-6  M=1.900 μB ∫|m|=2.864 μB
SCF converged after 17 iterations
Magnetization: 1.9005 μB (191.9502 up, 190.0498 down)
Absolute magnetization: 2.8731 μB (∫|ρ↑−ρ↓|, with the PAW one-centre terms)
E sigma→0 (E₀):  -171992.287332 eV

Our DFT code, spin-polarised r²SCAN+U with U in eV of Ir 4.36, polymorph F2 (state F2-1), seeded moments: last state (some lines and columns)
Crystal: 40 atoms, lattice volume = 495.956 Å³
Starting moments: Σ|m| = 1.26 μB on 5 of 40 sites
SCF iter   1: dr2=3.31e1  M=0.093 μB ∫|m|=1.020 μB
SCF iter   2: dr2=1.46e1  M=0.237 μB ∫|m|=1.266 μB
SCF iter   7: dr2=2.23e-2  M=0.440 μB ∫|m|=2.143 μB
SCF iter  13: F=-171992.335553 eV  dr2=2.08e-5  M=0.458 μB ∫|m|=2.254 μB
SCF converged after 13 iterations
Magnetization: 0.4583 μB (191.2292 up, 190.7708 down)
Absolute magnetization: 2.2646 μB (∫|ρ↑−ρ↓|, with the PAW one-centre terms)
E sigma→0 (E₀):  -171992.332759 eV

Our DFT code, spin-polarised r²SCAN+U with U in eV of Ir 3.94, polymorph F3 (state F3-1), seeded moments: free atoms (some lines and columns)
Crystal: 20 atoms, lattice volume = 253.403 Å³
Starting moments: Σ|m| = 15.35 μB on 5 of 20 sites
SCF iter   1: F=-85921.655423 eV  dr2=7.99e1  M=8.364 μB ∫|m|=9.102 μB
SCF iter   2: F=-85976.790386 eV  dr2=1.95e1  M=5.851 μB ∫|m|=6.909 μB
SCF iter  11: F=-85996.738219 eV  dr2=1.96e-1  M=3.000 μB ∫|m|=3.441 μB
SCF iter  21: F=-85996.999143 eV  dr2=6.55e-6  M=2.998 μB ∫|m|=3.180 μB
SCF converged after 21 iterations
Magnetization: 2.9984 μB (96.9992 up, 94.0008 down)
Absolute magnetization: 3.1766 μB (∫|ρ↑−ρ↓|, with the PAW one-centre terms)
E sigma→0 (E₀):  -85996.999058 eV

Our DFT code, spin-polarised r²SCAN+U with U in eV of Ir 3.94, polymorph F3 (state F3-1), seeded moments: nominal charges (some lines and columns)
Crystal: 20 atoms, lattice volume = 253.403 Å³
Starting moments: Σ|m| = 14.6 μB on 5 of 20 sites
SCF iter   1: dr2=8.24e1  M=8.516 μB ∫|m|=9.376 μB
SCF iter   2: dr2=1.35e2  M=8.007 μB ∫|m|=8.783 μB
SCF iter  15: F=-85996.498907 eV  dr2=3.54e-1  M=2.484 μB ∫|m|=2.630 μB
SCF iter  29: F=-85997.016702 eV  dr2=1.41e-5  M=2.500 μB ∫|m|=2.660 μB
SCF converged after 29 iterations
Magnetization: 2.5000 μB (96.7500 up, 94.2500 down)
Absolute magnetization: 2.6580 μB (∫|ρ↑−ρ↓|, with the PAW one-centre terms)
E sigma→0 (E₀):  -85997.014304 eV

Our DFT code, spin-polarised r²SCAN+U with U in eV of Ir 3.94, polymorph F3 (state F3-1), seeded moments: last state (some lines and columns)
Crystal: 20 atoms, lattice volume = 253.403 Å³
Starting moments: Σ|m| = 2.44 μB on 8 of 20 sites
SCF iter   1: dr2=3.22e1  M=1.463 μB ∫|m|=1.584 μB
SCF iter   2: dr2=1.68e1  M=1.587 μB ∫|m|=1.692 μB
SCF iter   8: dr2=1.15e-2  M=2.994 μB ∫|m|=3.161 μB
SCF iter  14: F=-85996.999151 eV  dr2=7.85e-6  M=2.998 μB ∫|m|=3.180 μB
SCF converged after 14 iterations
Magnetization: 2.9983 μB (96.9992 up, 94.0008 down)
Absolute magnetization: 3.1765 μB (∫|ρ↑−ρ↓|, with the PAW one-centre terms)
E sigma→0 (E₀):  -85996.999065 eV

Our DFT code, spin-polarised r²SCAN+U with U in eV of Ir 4.04, polymorph S10, seeded moments: free atoms (some lines and columns)
Crystal: 20 atoms, lattice volume = 254.476 Å³
Starting moments: Σ|m| = 15.3 μB on 5 of 20 sites
SCF iter   1: F=-85930.242407 eV  dr2=7.07e1  M=8.318 μB ∫|m|=9.031 μB
SCF iter   2: F=-85888.079055 eV  dr2=1.18e2  M=6.529 μB ∫|m|=7.439 μB
SCF iter  13: F=-85996.722495 eV  dr2=3.04e-2  M=3.000 μB ∫|m|=3.237 μB
SCF iter  25: F=-85996.812953 eV  dr2=1.11e-5  M=3.000 μB ∫|m|=3.155 μB
SCF converged after 25 iterations
Magnetization: 3.0000 μB (97.0000 up, 94.0000 down)
Absolute magnetization: 3.1518 μB (∫|ρ↑−ρ↓|, with the PAW one-centre terms)
E sigma→0 (E₀):  -85996.812952 eV

Our DFT code, spin-polarised r²SCAN+U with U in eV of Ir 4.04, polymorph S10, seeded moments: nominal charges (some lines and columns)
Crystal: 20 atoms, lattice volume = 254.476 Å³
Starting moments: Σ|m| = 14.55 μB on 5 of 20 sites
SCF iter   1: dr2=7.78e1  M=8.774 μB ∫|m|=9.577 μB
SCF iter   2: dr2=1.02e1  M=9.170 μB ∫|m|=9.635 μB
SCF iter  14: F=-85996.391186 eV  dr2=4.38e-1  M=3.000 μB ∫|m|=3.383 μB
SCF iter  27: F=-85996.812946 eV  dr2=1.44e-5  M=3.000 μB ∫|m|=3.155 μB
SCF converged after 27 iterations
Magnetization: 3.0000 μB (97.0000 up, 94.0000 down)
Absolute magnetization: 3.1516 μB (∫|ρ↑−ρ↓|, with the PAW one-centre terms)
E sigma→0 (E₀):  -85996.812944 eV

Our DFT code, spin-polarised r²SCAN+U with U in eV of Ir 4.04, polymorph S10, seeded moments: last state (some lines and columns)
Crystal: 20 atoms, lattice volume = 254.476 Å³
Starting moments: Σ|m| = 2.35 μB on 7 of 20 sites
SCF iter   1: dr2=3.02e1  M=1.493 μB ∫|m|=1.598 μB
SCF iter   2: dr2=8.17e0  M=2.259 μB ∫|m|=2.300 μB
SCF iter   8: dr2=2.02e-2  M=3.000 μB ∫|m|=3.153 μB
SCF iter  14: F=-85996.812998 eV  dr2=1.27e-5  M=3.000 μB ∫|m|=3.155 μB
SCF converged after 14 iterations
Magnetization: 3.0000 μB (97.0000 up, 94.0000 down)
Absolute magnetization: 3.1517 μB (∫|ρ↑−ρ↓|, with the PAW one-centre terms)
E sigma→0 (E₀):  -85996.812996 eV

Our DFT code, spin-polarised r²SCAN+U with U in eV of Ir 3.8, polymorph S23, seeded moments: free atoms (some lines and columns)
Crystal: 40 atoms, lattice volume = 561.666 Å³
Starting moments: Σ|m| = 30.22 μB on 8 of 40 sites
SCF iter   1: F=-171951.203258 eV  dr2=4.15e1  M=17.322 μB ∫|m|=18.345 μB
SCF iter   2: F=-171976.231574 eV  dr2=1.76e1  M=10.991 μB ∫|m|=13.526 μB
SCF iter  12: F=-171994.814158 eV  dr2=1.33e-1  M=5.002 μB ∫|m|=5.999 μB
SCF iter  23: F=-171995.280503 eV  dr2=9.85e-6  M=4.000 μB ∫|m|=4.393 μB
SCF converged after 23 iterations
Magnetization: 4.0000 μB (193.0000 up, 189.0000 down)
Absolute magnetization: 4.4014 μB (∫|ρ↑−ρ↓|, with the PAW one-centre terms)
E sigma→0 (E₀):  -171995.280503 eV

Our DFT code, spin-polarised r²SCAN+U with U in eV of Ir 3.8, polymorph S23, seeded moments: nominal charges (some lines and columns)
Crystal: 40 atoms, lattice volume = 561.666 Å³
Starting moments: Σ|m| = 28.72 μB on 8 of 40 sites
SCF iter   1: dr2=4.32e1  M=19.571 μB ∫|m|=20.302 μB
SCF iter   2: dr2=1.53e1  M=16.849 μB ∫|m|=17.963 μB
SCF iter  14: F=-171994.923695 eV  dr2=3.03e-1  M=4.295 μB ∫|m|=5.289 μB
SCF iter  26: F=-171995.280465 eV  dr2=1.17e-5  M=4.000 μB ∫|m|=4.394 μB
SCF converged after 26 iterations
Magnetization: 4.0000 μB (193.0000 up, 189.0000 down)
Absolute magnetization: 4.4025 μB (∫|ρ↑−ρ↓|, with the PAW one-centre terms)
E sigma→0 (E₀):  -171995.280465 eV

Our DFT code, spin-polarised r²SCAN+U with U in eV of Ir 3.8, polymorph S23, seeded moments: last state (some lines and columns)
Crystal: 40 atoms, lattice volume = 561.666 Å³
Starting moments: Σ|m| = 3.16 μB on 6 of 40 sites
SCF iter   1: dr2=3.33e1  M=3.652 μB ∫|m|=3.937 μB
SCF iter   2: dr2=1.37e1  M=4.000 μB ∫|m|=4.240 μB
SCF iter   8: dr2=8.78e-4  M=4.000 μB ∫|m|=4.377 μB
SCF iter  14: F=-171995.280566 eV  dr2=6.33e-6  M=4.000 μB ∫|m|=4.393 μB
SCF converged after 14 iterations
Magnetization: 4.0000 μB (193.0000 up, 189.0000 down)
Absolute magnetization: 4.4022 μB (∫|ρ↑−ρ↓|, with the PAW one-centre terms)
E sigma→0 (E₀):  -171995.280566 eV

Our DFT code, spin-polarised r²SCAN+U with U in eV of Ir 4.27, polymorph S4, seeded moments: free atoms (some lines and columns)
Crystal: 40 atoms, lattice volume = 493.015 Å³
Starting moments: Σ|m| = 30.46 μB on 8 of 40 sites
SCF iter   1: F=-171952.346264 eV  dr2=3.63e1  M=21.222 μB ∫|m|=21.674 μB
SCF iter   2: F=-171971.404760 eV  dr2=1.48e1  M=17.006 μB ∫|m|=17.920 μB
SCF iter  14: F=-171991.978642 eV  dr2=1.15e0  M=5.594 μB ∫|m|=6.340 μB
SCF iter  27: F=-171993.209512 eV  dr2=3.19e-5  M=5.151 μB ∫|m|=5.484 μB
SCF converged after 27 iterations
Magnetization: 5.1511 μB (193.5756 up, 188.4244 down)
Absolute magnetization: 5.4654 μB (∫|ρ↑−ρ↓|, with the PAW one-centre terms)
E sigma→0 (E₀):  -171993.204933 eV

Our DFT code, spin-polarised r²SCAN+U with U in eV of Ir 4.27, polymorph S4, seeded moments: nominal charges (some lines and columns)
Crystal: 40 atoms, lattice volume = 493.015 Å³
Starting moments: Σ|m| = 28.96 μB on 8 of 40 sites
SCF iter   1: dr2=3.81e1  M=23.682 μB ∫|m|=23.956 μB
SCF iter   2: dr2=1.49e1  M=20.631 μB ∫|m|=21.111 μB
SCF iter  32: F=-171992.281543 eV  dr2=9.17e-1  M=4.854 μB ∫|m|=5.370 μB
SCF iter  63: F=-171993.224043 eV  dr2=2.22e-5  M=4.061 μB ∫|m|=4.331 μB
SCF converged after 63 iterations
Magnetization: 4.0613 μB (193.0306 up, 188.9694 down)
Absolute magnetization: 4.3219 μB (∫|ρ↑−ρ↓|, with the PAW one-centre terms)
E sigma→0 (E₀):  -171993.215836 eV

Our DFT code, spin-polarised r²SCAN+U with U in eV of Ir 4.27, polymorph S4, seeded moments: last state (some lines and columns)
Crystal: 40 atoms, lattice volume = 493.015 Å³
Starting moments: Σ|m| = 2.8 μB on 8 of 40 sites
SCF iter   1: dr2=2.94e1  M=2.097 μB ∫|m|=2.292 μB
SCF iter   2: dr2=1.37e1  M=2.324 μB ∫|m|=2.476 μB
SCF iter  11: F=-171993.207955 eV  dr2=5.42e-3  M=4.116 μB ∫|m|=4.364 μB
SCF iter  21: F=-171993.224126 eV  dr2=1.64e-5  M=4.016 μB ∫|m|=4.282 μB
SCF converged after 21 iterations
Magnetization: 4.0156 μB (193.0078 up, 188.9922 down)
Absolute magnetization: 4.2734 μB (∫|ρ↑−ρ↓|, with the PAW one-centre terms)
E sigma→0 (E₀):  -171993.215849 eV

Our DFT code, spin-polarised r²SCAN+U with U in eV of Ir 3.78, polymorph S48, seeded moments: free atoms (some lines and columns)
Crystal: 40 atoms, lattice volume = 557.907 Å³
Starting moments: Σ|m| = 30.11 μB on 7 of 40 sites
SCF iter   1: F=-171955.322480 eV  dr2=3.77e1  M=16.714 μB ∫|m|=17.847 μB
SCF iter   2: F=-171975.911269 eV  dr2=1.83e1  M=10.975 μB ∫|m|=13.543 μB
SCF iter  14: F=-171994.708148 eV  dr2=1.02e-1  M=5.089 μB ∫|m|=5.979 μB
SCF iter  26: F=-171995.184399 eV  dr2=2.42e-5  M=4.000 μB ∫|m|=4.407 μB
SCF converged after 26 iterations
Magnetization: 4.0000 μB (193.0000 up, 189.0000 down)
Absolute magnetization: 4.4152 μB (∫|ρ↑−ρ↓|, with the PAW one-centre terms)
E sigma→0 (E₀):  -171995.184399 eV

Our DFT code, spin-polarised r²SCAN+U with U in eV of Ir 3.78, polymorph S48, seeded moments: nominal charges (some lines and columns)
Crystal: 40 atoms, lattice volume = 557.907 Å³
Starting moments: Σ|m| = 28.61 μB on 7 of 40 sites
SCF iter   1: dr2=4.00e1  M=19.721 μB ∫|m|=20.432 μB
SCF iter   2: dr2=1.69e1  M=16.576 μB ∫|m|=17.790 μB
SCF iter  16: F=-171994.324460 eV  dr2=4.35e-2  M=5.999 μB ∫|m|=7.532 μB
SCF iter  31: F=-171995.184399 eV  dr2=3.54e-6  M=4.000 μB ∫|m|=4.401 μB
SCF converged after 31 iterations
Magnetization: 4.0000 μB (193.0000 up, 189.0000 down)
Absolute magnetization: 4.4092 μB (∫|ρ↑−ρ↓|, with the PAW one-centre terms)
E sigma→0 (E₀):  -171995.184399 eV

Our DFT code, spin-polarised r²SCAN+U with U in eV of Ir 3.78, polymorph S48, seeded moments: last state (some lines and columns)
Crystal: 40 atoms, lattice volume = 557.907 Å³
Starting moments: Σ|m| = 3.27 μB on 7 of 40 sites
SCF iter   1: dr2=3.33e1  M=3.571 μB ∫|m|=3.822 μB
SCF iter   2: dr2=1.35e1  M=4.000 μB ∫|m|=4.259 μB
SCF iter   7: dr2=8.45e-3  M=4.000 μB ∫|m|=4.393 μB
SCF iter  13: F=-171995.184439 eV  dr2=1.47e-5  M=4.000 μB ∫|m|=4.414 μB
SCF converged after 13 iterations
Magnetization: 4.0000 μB (193.0000 up, 189.0000 down)
Absolute magnetization: 4.4223 μB (∫|ρ↑−ρ↓|, with the PAW one-centre terms)
E sigma→0 (E₀):  -171995.184439 eV

Our DFT code, spin-polarised r²SCAN+U with U in eV of Ir 3.57, polymorph S58 (state S349), seeded moments: free atoms (some lines and columns)
Crystal: 20 atoms, lattice volume = 278.151 Å³
Starting moments: Σ|m| = 15 μB on 3 of 20 sites
SCF iter   1: F=-85977.933188 eV  dr2=1.94e1  M=8.171 μB ∫|m|=8.782 μB
SCF iter   2: F=-85990.371111 eV  dr2=7.87e0  M=5.098 μB ∫|m|=6.562 μB
SCF iter  10: F=-85998.170455 eV  dr2=5.28e-3  M=3.000 μB ∫|m|=3.544 μB
SCF iter  19: F=-85998.216375 eV  dr2=9.16e-6  M=3.000 μB ∫|m|=3.225 μB
SCF converged after 19 iterations
Magnetization: 3.0000 μB (97.0000 up, 94.0000 down)
Absolute magnetization: 3.2285 μB (∫|ρ↑−ρ↓|, with the PAW one-centre terms)
E sigma→0 (E₀):  -85998.216375 eV

Our DFT code, spin-polarised r²SCAN+U with U in eV of Ir 3.57, polymorph S58 (state S349), seeded moments: nominal charges (some lines and columns)
Crystal: 20 atoms, lattice volume = 278.151 Å³
Starting moments: Σ|m| = 14.25 μB on 3 of 20 sites
SCF iter   1: dr2=2.02e1  M=9.729 μB ∫|m|=10.093 μB
SCF iter   2: dr2=8.38e0  M=8.194 μB ∫|m|=8.805 μB
SCF iter  12: F=-85997.765441 eV  dr2=4.50e-2  M=3.000 μB ∫|m|=4.528 μB
SCF iter  22: F=-85998.216370 eV  dr2=7.63e-6  M=3.000 μB ∫|m|=3.225 μB
SCF converged after 22 iterations
Magnetization: 3.0000 μB (97.0000 up, 94.0000 down)
Absolute magnetization: 3.2288 μB (∫|ρ↑−ρ↓|, with the PAW one-centre terms)
E sigma→0 (E₀):  -85998.216370 eV

Our DFT code, spin-polarised r²SCAN+U with U in eV of Ir 3.57, polymorph S58 (state S349), seeded moments: last state (some lines and columns)
Crystal: 20 atoms, lattice volume = 278.151 Å³
Starting moments: Σ|m| = 2.44 μB on 5 of 20 sites
SCF iter   1: dr2=1.55e1  M=2.251 μB ∫|m|=2.404 μB
SCF iter   2: dr2=6.52e0  M=2.998 μB ∫|m|=3.120 μB
SCF iter   8: dr2=5.74e-4  M=3.000 μB ∫|m|=3.216 μB
SCF iter  14: F=-85998.216410 eV  dr2=6.62e-6  M=3.000 μB ∫|m|=3.225 μB
SCF converged after 14 iterations
Magnetization: 3.0000 μB (97.0000 up, 94.0000 down)
Absolute magnetization: 3.2290 μB (∫|ρ↑−ρ↓|, with the PAW one-centre terms)
E sigma→0 (E₀):  -85998.216410 eV
